# Phonons of SnPd3 in DFT: LiSn2Pd2Cl9

Calculated with VASP (r²SCAN+rVV10) and phonopy.

## The displacements

| Run | Atom | Displacement (Å) | Energy above the undisplaced cell (meV) | Restoring force over displacement (eV/Å²) | Electronic steps |
| --- | --- | --- | --- | --- | --- |
| 1 | Pd 1 | 0.0141 0.0141 0.0000 | 2.05 | 8.009 | 15 |
| 2 | Sn 49 | 0.0141 0.0141 0.0000 | 1.49 | 7.015 | 15 |
| 3 | Pd 1 | −0.0141 −0.0141 0.0000 | 2.01 | 8.083 | 16 |
| 4 | Sn 49 | −0.0141 −0.0141 0.0000 | 1.49 | 6.999 | 16 |

## The run that the report quotes

```
DAV:   9    -0.143364491545E+04   -0.18914E-03   -0.18772E-03 32736   0.275E-01    0.383E-01
DAV:  10    -0.143364500129E+04   -0.85831E-04   -0.61983E-04 30168   0.143E-01    0.332E-01
DAV:  11    -0.143364505737E+04   -0.56089E-04   -0.19231E-04 31872   0.725E-02    0.265E-01
DAV:  12    -0.143364502130E+04    0.36078E-04   -0.82054E-05 28120   0.950E-02    0.209E-01
DAV:  13    -0.143364507284E+04   -0.51544E-04   -0.86293E-05 29512   0.926E-02    0.902E-02
DAV:  14    -0.143364510979E+04   -0.36951E-04   -0.70194E-05 27952   0.640E-02    0.492E-02
DAV:  15    -0.143364511021E+04   -0.41642E-06   -0.90310E-06 15472   0.230E-02
   1 F= -.14336451E+04 E0= -.14336123E+04  d E =-.655320E-01
```

```
  FREE ENERGIE OF THE ION-ELECTRON SYSTEM (eV)
  ---------------------------------------------------
  free  energy   TOTEN  =     -1433.64511021 eV

  energy  without entropy=    -1433.57957823  energy(sigma->0) =    -1433.61234422
 POSITION                                       TOTAL-FORCE (eV/Angst)
 -----------------------------------------------------------------------------------
      9.98414      4.00214     -3.98800        -0.130329     -0.096190      0.000000
     13.95800      3.98800     -3.98800         0.001725     -0.001586      0.000000
      9.97000      3.98800      3.98800        -0.001499     -0.000229      0.000000
     13.95800      3.98800      3.98800         0.002645     -0.001206      0.000000
      9.97000      0.00000      3.98800         0.001007      0.000812     -0.000000
      5.98200      0.00000     -3.98800        -0.000288      0.000141     -0.000000
      9.97000      0.00000     -3.98800         0.001445      0.001352     -0.000000
      5.98200      0.00000      3.98800        -0.000547     -0.001107     -0.000000
      9.97000      3.98800     -0.00000         0.001131     -0.000118     -0.000293
     13.95800      3.98800     -0.00000        -0.000166      0.000126      0.000476
     17.94600      3.98800     -0.00000         0.001131     -0.000118      0.000293
      5.98200      3.98800      0.00000        -0.000166      0.000126     -0.000476
      1.99400      0.00000      0.00000        -0.001874      0.000190     -0.000745
      5.98200      0.00000     -0.00000         0.002606      0.000693      0.000141
      9.97000      0.00000     -0.00000        -0.001874      0.000190      0.000745
     13.95800      0.00000     -0.00000         0.002606      0.000693     -0.000141
     11.96400      3.98800     -5.98200         0.017268     -0.003787     -0.017511
      7.97600      3.98800      1.99400         0.000075     -0.000111      0.000960
     11.96400      3.98800      1.99400         0.000151     -0.000577     -0.000501
     15.95200      3.98800      1.99400         0.016916     -0.003390      0.017634
     11.96400      0.00000      1.99400        -0.000552      0.000393      0.001604
      7.97600      0.00000     -5.98200        -0.000397      0.000169     -0.001354
      3.98800      0.00000      1.99400         0.000519      0.000150      0.001290
      7.97600      0.00000      1.99400         0.000807      0.000117     -0.000255
     11.96400      3.98800     -1.99400         0.017268     -0.003787      0.017511
     15.95200      3.98800     -1.99400         0.000075     -0.000111     -0.000960
     11.96400      3.98800      5.98200         0.000151     -0.000577      0.000501
      7.97600      3.98800     -1.99400         0.016916     -0.003390     -0.017634
      3.98800      0.00000     -1.99400        -0.000552      0.000393     -0.001604
      7.97600      0.00000     -1.99400        -0.000397      0.000169      0.001354
     11.96400      0.00000     -1.99400         0.000519      0.000150     -0.001290
      7.97600      0.00000      5.98200         0.000807      0.000117      0.000255
     11.96400      1.99400     -3.98800        -0.004825     -0.000616     -0.000000
      7.97600      1.99400      3.98800         0.000118      0.000325     -0.000000
     11.96400      1.99400      3.98800        -0.000219     -0.001658     -0.000000
      7.97600      1.99400     -3.98800         0.036975      0.033629     -0.000000
     11.96400      5.98200     -3.98800         0.040119      0.036606     -0.000000
     15.95200      5.98200     -3.98800        -0.000377     -0.000848     -0.000000
     11.96400      5.98200      3.98800         0.000647      0.001205     -0.000000
     15.95200      5.98200      3.98800        -0.004400     -0.000444     -0.000000
     11.96400      1.99400     -0.00000         0.000320      0.000802      0.000325
     15.95200      1.99400     -0.00000        -0.000189     -0.001324     -0.000561
      3.98800      1.99400      0.00000         0.000320      0.000802     -0.000325
      7.97600      1.99400     -0.00000        -0.000189     -0.001324      0.000561
     11.96400      5.98200     -0.00000        -0.000438     -0.000634     -0.000828
     15.95200      5.98200     -0.00000         0.000536      0.001349      0.000585
     19.94000      5.98200     -0.00000        -0.000438     -0.000634      0.000828
      7.97600      5.98200      0.00000         0.000536      0.001349     -0.000585
      9.97000      1.99400     -5.98200        -0.003522      0.010373      0.012064
      5.98200      1.99400      1.99400         0.000591     -0.000669     -0.000734
      9.97000      1.99400      1.99400        -0.000111     -0.001150      0.000760
     13.95800      1.99400      1.99400        -0.000569      0.000026     -0.000234
     17.94600      5.98200      1.99400        -0.004312      0.011457     -0.012187
     13.95800      5.98200     -5.98200        -0.000666      0.000549      0.000682
      9.97000      5.98200      1.99400         0.000000     -0.000076     -0.000513
     13.95800      5.98200      1.99400         0.000778      0.000349      0.001300
      9.97000      1.99400     -1.99400        -0.003522      0.010373     -0.012064
     13.95800      1.99400     -1.99400         0.000591     -0.000669      0.000734
      9.97000      1.99400      5.98200        -0.000111     -0.001150     -0.000760
      5.98200      1.99400     -1.99400        -0.000569      0.000026      0.000234
      9.97000      5.98200     -1.99400        -0.004312      0.011457      0.012187
     13.95800      5.98200     -1.99400        -0.000666      0.000549     -0.000682
     17.94600      5.98200     -1.99400         0.000000     -0.000076      0.000513
     13.95800      5.98200      5.98200         0.000778      0.000349     -0.001300
 -----------------------------------------------------------------------------------
    total drift:                               -0.000483      0.000600      0.000000
```

## Frequencies at the wave vectors that the supercell holds, in THz

(0.500, 0.500, 0.500): 1.00 1.00 1.00 2.32 2.32 2.32 3.30 3.30 6.09 6.09 6.09 6.42

(0.500, 0.000, 0.500): 1.36 3.00 3.00 3.17 3.76 3.82 3.82 4.56 4.87 4.87 5.43 5.46

(−0.250, 0.250, −0.250): 1.82 1.82 2.65 3.16 3.16 4.14 4.19 4.19 4.59 5.41 5.41 5.94

(0.000, 0.500, 0.000): 2.69 2.69 2.70 2.70 3.76 4.40 4.47 4.47 4.59 5.08 5.42 5.42
